# HSE06 in a strained film for S2: Ca2Hf3Se8S24

Its self-consistent runs, the preliminary ones and those for corrections included. Energies and band edges depend on the cutoff and k-points, and different programs and functionals share no zero. A gap that is reported also takes in k-points off these meshes
| Program | Functional | Cutoff (eV) | Cell | Å³/atom | k-points | Energy (eV) | Band edges on its mesh (eV) | Pressure (GPa) | Largest force (eV/Å) |
| --- | --- | --- | --- | --- | --- | --- | --- | --- | --- |
| Our DFT code | r2scan+rvv10 | 500 | Ca2Hf3Se8S24 | 25.094 | 26 | −116395.49727 | 5.4652 6.8844 | 0.014 | 0.0021 |
| Our DFT code | r2scan+rvv10 | 500 | Ca2Hf3Se8S24 | 25.347 | 26 | −116395.48967 | 5.3487 6.7779 | −0.140 | 0.0014 |
| Our DFT code | r2scan+rvv10 | 500 | Ca2Hf3Se8S24 | 25.347 | 26 | −116395.48725 | 5.3452 6.7931 | −0.144 | 0.0016 |
| Our DFT code | r2scan+rvv10 | 500 | Ca2Hf3Se8S24 | 25.347 | 26 | −116395.49055 | 5.3584 6.7774 | −0.151 | 0.0017 |
| Our DFT code | r2scan+rvv10 | 500 | Ca2Hf3Se8S24 | 25.094 | 26 | −116395.49245 | 5.4692 6.8776 | 0.029 | 0.0019 |
| Our DFT code | r2scan+rvv10 | 500 | Ca2Hf3Se8S24 | 25.094 | 26 | −116395.49076 | 5.4608 6.8930 | 0.023 | 0.0018 |
| Our DFT code | r2scan+rvv10 | 500 | Ca2Hf3Se8S24 | 25.094 | 26 | −116395.49206 | 5.4678 6.8885 | 0.019 | 0.0011 |
| Our DFT code | r2scan+rvv10 | 500 | Ca2Hf3Se8S24 | 24.924 | 26 | −116395.49339 | 5.5515 6.9520 | 0.125 | 0.0025 |
| Our DFT code | r2scan+rvv10 | 500 | Ca2Hf3Se8S24 | 25.266 | 26 | −116395.49158 | 5.3810 6.8189 | −0.091 | 0.0022 |
| Our DFT code | hse06 | 500 | Ca2Hf3Se8S24 | 25.094 | 3 | −116245.49024 | 5.1214 7.2681 |  |  |
| Our DFT code | r2scan+rvv10 | 500 | Ca2Hf3Se8S24 | 24.924 | 7 | −116395.49342 | 5.5503 6.9780 |  |  |
| Our DFT code | r2scan+rvv10 | 500 | Ca2Hf3Se8S24 | 25.094 | 7 | −116395.49733 | 5.4663 6.9106 |  |  |
| Our DFT code | r2scan+rvv10 | 500 | Ca2Hf3Se8S24 | 25.266 | 7 | −116395.49169 | 5.3831 6.8453 |  |  |
| Our DFT code | hse06 | 500 | Ca2Hf3Se8S24 | 24.924 | 3 | −116245.42802 | 5.2102 7.3344 |  |  |
| Our DFT code | hse06 | 500 | Ca2Hf3Se8S24 | 25.094 | 3 | −116245.49068 | 5.1229 7.2687 |  |  |
| Our DFT code | hse06 | 500 | Ca2Hf3Se8S24 | 25.266 | 3 | −116245.54422 | 5.0368 7.2052 |  |  |
